# A search for the first reaction for S1: Tb2H5Cl

Its self-consistent runs, the preliminary ones and those for corrections included. Energies and band edges depend on the cutoff and k-points, and different programs and functionals share no zero
| Program | Functional | Cutoff (eV) | Cell | Å³/atom | k-points | Energy (eV) | Pressure (GPa) | Largest force (eV/Å) |
| --- | --- | --- | --- | --- | --- | --- | --- | --- |
| VASP | r2scan+rvv10 (spin, 4f in the core) | 500 | Tb6H18 | 9.695 | 7 | −265.04803 |  | 0.0248 |
| VASP | r2scan+rvv10 (4f in the core) | 600 | Tb6H18 | 9.596 | 12 | −265.12017 | −0.007 | 0.0035 |
| VASP | r2scan+rvv10 (4f in the core) | 600 | Tb6H18 | 9.596 | 31 | −265.12179 | −0.072 | 0.0172 |
| VASP | r2scan+rvv10 (spin, 4f in the core) | 500 | Tb2H4Cl2 | 15.242 | 8 | −98.62972 |  | 0.0739 |
| VASP | r2scan+rvv10 (4f in the core) | 600 | Tb2H4Cl2 | 14.516 | 8 | −98.67443 | 0.028 | 0.0052 |
| VASP | r2scan+rvv10 (4f in the core) | 600 | Tb2H4Cl2 | 14.516 | 21 | −98.67525 | −0.011 | 0.0063 |
| VASP | r2scan+rvv10 (spin) | 500 | H12N4 | 7.914 | 8 | −82.50638 |  | 0.1259 |
| VASP | r2scan+rvv10 | 600 | H12N4 | 7.282 | 6 | −82.60072 | −0.082 | 0.0177 |
| VASP | r2scan+rvv10 | 600 | H12N4 | 7.282 | 22 | −82.60153 | −0.387 | 0.0177 |
| VASP | r2scan+rvv10 (spin, 4f in the core) | 500 | Tb1N1 | 14.964 | 16 | −43.97548 |  | 0.0000 |
| VASP | r2scan+rvv10 (4f in the core) | 600 | Tb1N1 | 14.857 | 16 | −43.97688 | 0.071 | 0.0000 |
| VASP | r2scan+rvv10 (4f in the core) | 600 | Tb1N1 | 14.857 | 72 | −43.98571 | −0.122 | 0.0000 |
| VASP | r2scan+rvv10 (4f in the core) | 600 | Tb1N1 | 14.857 | 35 | −43.98475 | −0.090 | 0.0000 |
| VASP | r2scan+rvv10 (spin) | 500 | H12N4 | 7.139 | 16 | −82.50115 |  | 0.1268 |
| VASP | r2scan+rvv10 | 600 | H12N4 | 6.924 | 10 | −82.57303 | −0.030 | 0.0196 |
| VASP | r2scan+rvv10 | 600 | H12N4 | 6.924 | 48 | −82.57322 | −0.315 | 0.0190 |
| VASP | r2scan+rvv10 | 600 | N1H3 | 487.500 | 1 | −20.19735 | −0.005 | 0.0042 |
| VASP | r2scan+rvv10 | 600 | N1H3 | 487.500 | 1 | −20.19734 | −0.005 | 0.0042 |
